# Phonons of S3 in DFT: Sr5Ge2Cl2

Calculated with VASP (r²SCAN+rVV10) and phonopy.

## The displacements

| Run | Atom | Displacement (Å) | Energy above the undisplaced cell (meV) | Restoring force over displacement (eV/Å²) | Electronic steps |
| --- | --- | --- | --- | --- | --- |
| 1 | Cl 1 | 0.0200 0.0000 0.0005 | 0.54 | 1.859 | 10 |
| 2 | Cl 1 | 0.0000 0.0200 0.0000 | 0.48 | 3.291 | 10 |
| 3 | Cl 1 | −0.0005 0.0000 0.0200 | 0.72 | 3.280 | 11 |
| 4 | Cl 2 | 0.0200 0.0000 0.0005 | 0.43 | 1.766 | 11 |
| 5 | Cl 2 | 0.0000 0.0200 0.0000 | 0.47 | 3.312 | 11 |
| 6 | Cl 2 | −0.0005 0.0000 0.0200 | 0.68 | 3.270 | 11 |
| 7 | Ge 9 | 0.0200 0.0000 0.0005 | 1.11 | 3.114 | 12 |
| 8 | Ge 9 | 0.0000 0.0200 0.0000 | 0.76 | 4.842 | 11 |
| 9 | Ge 9 | −0.0005 0.0000 0.0200 | 0.30 | 5.176 | 11 |
| 10 | Ge 10 | 0.0200 0.0000 0.0005 | 0.81 | 2.982 | 11 |
| 11 | Ge 10 | 0.0000 0.0200 0.0000 | 0.70 | 4.923 | 11 |
| 12 | Ge 10 | −0.0005 0.0000 0.0200 | 1.70 | 5.126 | 10 |
| 13 | Sr 17 | 0.0200 0.0000 0.0005 | 0.90 | 2.202 | 10 |
| 14 | Sr 17 | 0.0000 0.0200 0.0000 | 1.39 | 5.110 | 12 |
| 15 | Sr 17 | −0.0005 0.0000 0.0200 | 0.71 | 4.114 | 10 |
| 16 | Sr 18 | 0.0200 0.0000 0.0005 | 0.78 | 2.159 | 12 |
| 17 | Sr 18 | 0.0000 0.0200 0.0000 | 1.34 | 5.125 | 10 |
| 18 | Sr 18 | −0.0005 0.0000 0.0200 | 1.00 | 4.175 | 11 |
| 19 | Sr 21 | 0.0200 0.0000 0.0005 | 0.81 | 4.390 | 11 |
| 20 | Sr 21 | 0.0000 0.0200 0.0000 | 0.64 | 3.495 | 10 |
| 21 | Sr 21 | −0.0005 0.0000 0.0200 | 0.58 | 3.236 | 10 |
| 22 | Sr 22 | 0.0200 0.0000 0.0005 | 1.04 | 5.039 | 10 |
| 23 | Sr 22 | 0.0000 0.0200 0.0000 | 0.67 | 2.417 | 12 |
| 24 | Sr 22 | −0.0005 0.0000 0.0200 | 0.58 | 4.137 | 12 |
| 25 | Sr 25 | 0.0200 0.0000 0.0005 | 0.12 | 2.540 | 10 |
| 26 | Sr 25 | 0.0000 0.0200 0.0000 | 0.72 | 2.919 | 10 |
| 27 | Sr 25 | −0.0005 0.0000 0.0200 | 1.11 | 5.178 | 11 |
| 28 | Cl 1 | −0.0200 0.0000 −0.0005 | 0.24 | 1.760 | 11 |
| 29 | Cl 1 | 0.0000 −0.0200 0.0000 | 0.88 | 3.186 | 11 |
| 30 | Cl 1 | 0.0005 0.0000 −0.0200 | 0.65 | 3.249 | 10 |
| 31 | Cl 2 | −0.0200 0.0000 −0.0005 | 0.33 | 1.763 | 10 |
| 32 | Cl 2 | 0.0000 −0.0200 0.0000 | 0.89 | 3.186 | 11 |
| 33 | Cl 2 | 0.0005 0.0000 −0.0200 | 0.70 | 3.314 | 10 |
| 34 | Ge 9 | −0.0200 0.0000 −0.0005 | 0.36 | 3.428 | 10 |
| 35 | Ge 9 | 0.0000 −0.0200 0.0000 | 1.40 | 5.409 | 10 |
| 36 | Ge 9 | 0.0005 0.0000 −0.0200 | 1.86 | 4.866 | 10 |
| 37 | Ge 10 | −0.0200 0.0000 −0.0005 | 0.62 | 3.430 | 11 |
| 38 | Ge 10 | 0.0000 −0.0200 0.0000 | 1.48 | 5.373 | 11 |
| 39 | Ge 10 | 0.0005 0.0000 −0.0200 | 0.48 | 5.004 | 11 |
| 40 | Sr 17 | −0.0200 0.0000 −0.0005 | 0.04 | 2.148 | 10 |
| 41 | Sr 17 | 0.0000 −0.0200 0.0000 | 0.71 | 5.093 | 11 |
| 42 | Sr 17 | 0.0005 0.0000 −0.0200 | 1.01 | 4.173 | 12 |
| 43 | Sr 18 | −0.0200 0.0000 −0.0005 | 0.13 | 2.091 | 11 |
| 44 | Sr 18 | 0.0000 −0.0200 0.0000 | 0.76 | 5.104 | 11 |
| 45 | Sr 18 | 0.0005 0.0000 −0.0200 | 0.72 | 4.112 | 12 |
| 46 | Sr 21 | −0.0200 0.0000 −0.0005 | 1.00 | 4.387 | 12 |
| 47 | Sr 21 | 0.0000 −0.0200 0.0000 | 0.83 | 3.492 | 10 |
| 48 | Sr 21 | 0.0005 0.0000 −0.0200 | 0.79 | 3.250 | 11 |
| 49 | Sr 22 | −0.0200 0.0000 −0.0005 | 1.04 | 5.041 | 12 |
| 50 | Sr 22 | 0.0000 −0.0200 0.0000 | 0.36 | 2.420 | 10 |
| 51 | Sr 22 | 0.0005 0.0000 −0.0200 | 1.13 | 4.087 | 11 |
| 52 | Sr 25 | −0.0200 0.0000 −0.0005 | 0.95 | 2.468 | 10 |
| 53 | Sr 25 | 0.0000 −0.0200 0.0000 | 0.52 | 2.918 | 12 |
| 54 | Sr 25 | 0.0005 0.0000 −0.0200 | 1.03 | 5.180 | 11 |

## The run that the report quotes

```
DAV:   4    -0.594788634107E+03    0.18907E-01   -0.17420E-01  2600   0.210E+00    0.388E+00
DAV:   5    -0.594791164779E+03   -0.25307E-02   -0.18274E-02  2888   0.368E-01    0.552E-01
DAV:   6    -0.594791026086E+03    0.13869E-03   -0.62017E-04  2616   0.135E-01    0.361E-01
DAV:   7    -0.594790898164E+03    0.12792E-03   -0.29299E-04  2488   0.932E-02    0.125E-01
DAV:   8    -0.594790883495E+03    0.14669E-04   -0.27261E-05  2104   0.391E-02    0.662E-02
DAV:   9    -0.594790879921E+03    0.35741E-05   -0.44695E-06  1728   0.151E-02    0.528E-02
DAV:  10    -0.594790879135E+03    0.78575E-06   -0.13636E-06  1240   0.703E-03
   1 F= -.59479088E+03 E0= -.59479088E+03  d E =-.323964E-18
```

```
  FREE ENERGIE OF THE ION-ELECTRON SYSTEM (eV)
  ---------------------------------------------------
  free  energy   TOTEN  =      -594.79087914 eV

  energy  without entropy=     -594.79087914  energy(sigma->0) =     -594.79087914
 POSITION                                       TOTAL-FORCE (eV/Angst)
 -----------------------------------------------------------------------------------
      2.12794      2.98716      3.36154        -0.007274      0.010589     -0.001436
      1.87556      7.52592     12.96122        -0.003154      0.001759      0.002294
      5.02571      6.09577     13.03326         0.006674     -0.012997      0.003017
      5.27810      1.55700      3.43358         0.002912     -0.011862      0.001535
      5.07474      2.98446     11.54286         0.002786      0.011733     -0.000448
      5.22908      7.52862      4.92399         0.007349      0.010181      0.002358
      2.07892      6.09846      4.85195        -0.003558     -0.012561     -0.000139
      1.92458      1.55431     11.47081        -0.006850     -0.012542     -0.004754
      1.38613      4.02229     15.17549        -0.025842      0.121696      0.034640
      1.73956      8.58174      1.12204        -0.005083      0.007329     -0.028777
      1.53620      5.04265      9.23131        -0.005234     -0.018442     -0.029311
      1.58949      0.49917      7.06621        -0.020705     -0.013940      0.039993
      5.61746      4.04027      7.16349         0.005586      0.017783      0.030382
      5.56417      8.58375      9.32859         0.020789      0.012726     -0.040030
      5.76753      5.04063      1.21932         0.022318     -0.011843     -0.042322
      5.41410      0.50119     15.27276         0.004293     -0.025862      0.030358
      5.90177      1.03156      6.35756        -0.021653     -0.017729      0.005693
      5.79496      5.57024     10.14057        -0.016155     -0.015415     -0.007579
      1.25188      8.05137     10.03724         0.021387      0.018423     -0.006581
      1.35870      3.51268      6.25423         0.015880      0.014553      0.006420
      7.17948      6.81365     15.17697         0.009069     -0.002418      0.007089
      3.76676      2.27881      0.78370         0.004354     -0.017790      0.019075
     -0.02582      2.26927      1.21783        -0.004296     -0.010530     -0.005331
      3.38689      6.80412     15.61110        -0.000188      0.006479     -0.013313
      2.30054      4.54254     12.22451         0.019280     -0.010457      0.004164
      2.50390      9.08184      4.11523         0.021518      0.004786     -0.002102
      1.15534      1.02878     14.36351         0.013149     -0.046483     -0.001379
      1.45525      5.57302      1.92796         0.022208     -0.021865     -0.008048
      5.99832      8.05414      2.03130        -0.015615      0.016188     -0.007561
      5.69841      3.50990     14.46684        -0.021019      0.008793      0.006790
      3.59026      6.82027      7.50182         0.000896     -0.007882     -0.014793
     -0.22918      2.27219      9.32711        -0.004260      0.004209     -0.004035
      3.56340      2.26266      8.89298        -0.000814      0.007359      0.015375
      7.38284      6.81073      7.06770         0.004452     -0.004844      0.004647
      4.85312      4.54038      4.17029        -0.021731      0.004392      0.001525
      4.64976      0.00108     12.27957        -0.021467     -0.003516      0.002586
 -----------------------------------------------------------------------------------
    total drift:                                0.000150      0.009514     -0.000390
```

## Frequencies at the wave vectors that the supercell holds, in THz

Further known sources of error: the phonons' missing dipole–dipole term.
